# Local structure and the atoms' vibrations: TiSi3PbSe9, polymorph S59

The nominal charges in TiSi3PbSe9 are Ti +4, Si +4, Pb +2 and Se -2.

Local structure and the atoms' vibrations of polymorph S59: near contacts, from the learned potential's harmonic phonons
| Pair | Contacts in the primitive cell | Mean length (Å) | Static variance (Å²) | Thermal σ² at 20 K (Å²) | At 300 K | Range of lengths (Å) | Range of σ² at 300 K |
| --- | --- | --- | --- | --- | --- | --- | --- |
| Si–Se | 24 | 2.281 | 0.0006 | 0.0020 | 0.0030 | 2.207 to 2.332 | 0.0026 to 0.0037 |
| Si–Pb from 3.40 Å | 3 | 3.484 | 0.0067 | 0.0034 | 0.0153 | 3.401 to 3.595 | 0.0125 to 0.0193 |
| Si–Pb from 3.81 Å | 2 | 3.843 | 0.0014 | 0.0040 | 0.0221 | 3.805 to 3.880 | 0.0207 to 0.0236 |
| Si–Pb from 4.11 Å | 1 | 4.112 | 0.0000 | 0.0048 | 0.0315 | 4.112 to 4.112 | 0.0315 to 0.0315 |
| Ti–Se | 11 | 2.557 | 0.0188 | 0.0026 | 0.0069 | 2.312 to 2.852 | 0.0026 to 0.0207 |
| Pb–Se from 2.85 Å | 12 | 3.092 | 0.0239 | 0.0036 | 0.0210 | 2.846 to 3.306 | 0.0087 to 0.0384 |
| Pb–Se from 3.52 Å | 2 | 3.561 | 0.0017 | 0.0042 | 0.0326 | 3.519 to 3.602 | 0.0297 to 0.0355 |

The atoms' vibrations in S59, where β is the reduced partition function ratio for a nominal isotope one unit heavier than the element's mean mass
| Element | Kinetic energy at 300 K (meV) | Mean force constant (N/m) | 1000 ln β per mass unit at 300 K | At 600 K |
| --- | --- | --- | --- | --- |
| Si | 49.83 | 264 | 14.69 | 3.87 |
| Ti | 43.34 | 179 | 3.61 | 0.93 |
| Se | 40.91 | 138 | 1.03 | 0.26 |
| Pb | 39.12 | 56 | 0.06 | 0.02 |

Limits and warnings
The motion is harmonic, so the peaks are symmetric. These values have no error bar of their own.
For Pb in S59 44% of the rms force isn't harmonic at 300 K, so that element's motion is rough from there.
No separate long-range electric term is added to the phonons, so the splitting of longitudinal from transverse optical modes is missing at Γ and rough near it.
A shell ends at the widest gap in its distances that begins within 1.35 times the shortest. For loose contacts a small change of structure can move that end far, so their counts and means can't be compared between polymorphs. The Si–Pb contacts stop at 4.112 Å, and the next is at 4.788 Å.

Wall time and hardware
The phonons, the pair distributions and the neutron spectra together, in the learned potential, for S59 (28 atoms in the cell): 22 s on one H100 and 20 CPU cores, both shared with up to five other calculations.
